# Excerpts of the magnetic runs: BaTi12Zn4

These runs are our DFT code's, and start from VASP's structure. Unless another functional is named they are based on r²SCAN, with a Hubbard U where the polymorph has one.

BaTi12Zn4 is treated as an alloy, with no charges.

Starting structure, polymorph F2 (state F2-1), as r²SCAN+rVV10 relaxed it
atoms  volume (Å³ an atom)
34     19.026

The state that goes on, after relaxation of the cell and atoms in r²SCAN+D4, polymorph F2
state    atoms  volume (Å³ an atom)  space group  E (eV)        gap (eV)  moments (μB)
start 1  34     19.162               Pm           -98644.16301  0.0       Ti |m| 0.00 to 0.80

The primitive cell to which the supercells and wavevectors below refer, and its spins, polymorph F2
a =   4.2275  -0.0000   0.1178  (Å; length 4.229)
b =  -0.0000   4.2291   0.0008  (Å; length 4.229)
c =  -1.0602  -0.0034  36.4113  (Å; length 36.427)
element  fractional position   moment (μB)
Ti       0.4998 0.5010 0.8990  +0.78
Ti       0.5034 0.0006 0.3508  +0.53
Ti       0.9998 0.0010 0.8991  -0.80
Ti       0.9974 0.5014 0.6473  -0.56


The order that is called the lowest from here on, polymorph F2
duududdu in 100/010/002
By total energy a primitive cell, a run in another supercell lies below it, because the two supercells' parallel starts differ by more than its lead over that run. Its own supercell's parallel start ended with moments of other sizes, so that lead doesn't compare spin orders, and this order may not be the lowest.

Heisenberg fit, E = −Σ J s·s′ over pairs of unit spins within 13.5 Å, polymorph F2: 12 orders, rms energy 8.749 meV, rms miss of an order that is left out 5.840 meV
pair   distance (Å)  pairs a cell  J (meV)         error (meV)
Ti–Ti  2.99–2.99     4             not determined
Ti–Ti  4.23–4.23     8             not determined
Ti–Ti  5.98–5.98     8             not determined
Ti–Ti  6.69–6.69     8             not determined
Ti–Ti  8.46–8.46     8             not determined
Ti–Ti  8.97–8.97     4             not determined
Ti–Ti  9.41–9.46     20            not determined
Ti–Ti  10.32–10.32   8             not determined
Ti–Ti  10.78–10.78   8             not determined
Ti–Ti  11.15–11.15   4             not determined
Ti–Ti  11.20–11.22   4             not determined
Ti–Ti  11.92–11.96   16            not determined
Ti–Ti  12.33–12.33   8             not determined
Ti–Ti  12.65–12.70   20            not determined
Ti–Ti  12.71–12.72   4             not determined
Ti–Ti  13.37–13.37   16            not determined
in a few of the fitted runs an atom that isn't among these spins changed its moment by over half a μB from the parallel run's, which can distort the couplings and the orders' energies above




No Monte Carlo for polymorph F2, as the fit doesn't determine the couplings: it misses an order that is left out by over two fifths of the rms energy
range of the orders' energies, a spin, over k_B (K): 49.4

The lowest order after its own relaxation in r²SCAN+D4, polymorph F2. A supercell has its own k-mesh, so this energy doesn't compare with the primitive cell's
state         atoms  volume (Å³ an atom)  space group  E (eV)         gap (eV)  moments (μB)
lowest order  68     19.162               Pm           -197288.33123  0.0       Ti |m| 0.00 to 0.79



Our DFT code, the lowest of the runs with spin–orbit coupling, polymorph F2. Fully relativistic potentials give this energy a zero of its own
Magnetization: |M| = 0.0000 μB,  M = (-0.0000, +0.0000, -0.0000) μB
E sigma→0 (E₀):  -197156.669792 eV

On the structure relaxed in r2SCAN+D4, polymorph F2 (68 atoms, Pm, 19.162 Å³ an atom). The gaps are between the points of a coarse k-mesh, and so are upper limits
method and order           E (eV)         gap (eV)  net moment (μB)  moments (μB)
r2SCAN+D4, lowest order    -197288.4019   0.0       -0.0             Ti |m| 0.00 to 0.67
r2SCAN+D4, parallel spins  -197288.34139  0.0       1.28             Ti |m| 0.01 to 0.67
HSE06+D4, lowest order     -196889.51784  0.0       -0.0             Ti |m| 0.01 to 1.05
runs in which some moments turned over or changed size, to under a third, and which so ended in another state than they started in: the second row; the third row

The lowest order's own cell after that relaxation, and its moments over 0.3 μB, polymorph F2
a =   0.0000  -4.2291  -0.0008  (Å; length 4.229)
b =  -4.2275   0.0000  -0.1178  (Å; length 4.229)
c =   2.1204   0.0069 -72.8225  (Å; length 72.853)
element  fractional position   moment (μB)
Ti       0.9992 0.9992 0.4969  +0.40
Ti       0.4997 0.9961 0.3246  -0.36
Ti       0.4990 0.5002 0.0505  -0.79
Ti       0.9989 0.5026 0.1764  +0.42
Ti       0.4991 0.4992 0.4969  -0.40
Ti       0.9994 0.4966 0.3246  +0.52
Ti       0.9990 0.0002 0.0505  +0.79
Ti       0.4986 0.0026 0.1764  -0.56
Ti       0.9992 0.9992 0.9969  -0.40
Ti       0.4997 0.9961 0.8246  +0.36
Ti       0.4990 0.5002 0.5505  +0.79
Ti       0.9989 0.5026 0.6764  -0.42
Ti       0.4991 0.4992 0.9969  +0.40
Ti       0.9994 0.4966 0.8246  -0.52
Ti       0.9990 0.0002 0.5505  -0.79
Ti       0.4986 0.0026 0.6764  +0.56

Our DFT code, HSE06+D4, polymorph F2: the lowest order once more, with slower mixing, since none of the final hybrid runs ended in it. It is on the structure that r²SCAN+D4 relaxed, at 500 eV and on a 4×4×1 k-mesh
Crystal: 68 atoms, lattice volume = 1303.015 Å³
Magnetization: -0.0002 μB (403.9999 up, 404.0001 down)
Absolute magnetization: 31.3835 μB (∫|ρ↑−ρ↓|, with the PAW one-centre terms)
E sigma→0 (E₀):  -196889.495635 eV
gap on that mesh (eV): 0.000
element  moment in r²SCAN (μB)  in HSE06 (μB)
Ti       +0.08                  -0.55
Ti       +0.08                  +0.98
Ti       +0.40                  -0.15
Ti       +0.00                  -0.34
Ti       -0.36                  -0.74
Ti       -0.79                  +0.96
Ti       +0.42                  +0.64
Ti       -0.10                  -1.05
Ti       -0.40                  +0.00
Ti       +0.52                  +0.88
Ti       +0.79                  -1.04
Ti       +0.01                  +0.55
Ti       -0.56                  -0.92
Ti       -0.08                  +0.55
Ti       -0.08                  -0.98
Ti       -0.40                  +0.15
Ti       -0.00                  +0.34
Ti       +0.36                  +0.74
Ti       +0.79                  -0.96
Ti       -0.42                  -0.64
Ti       +0.09                  +1.05
Ti       +0.40                  -0.00
Ti       -0.52                  -0.88
Ti       -0.79                  +1.04
Ti       -0.02                  -0.55
Ti       +0.56                  +0.92
runs in which some moments turned over or changed size, to under a third, and which so ended in another state than they started in: this one

Starting structure, polymorph F3 (state F3-1), as r²SCAN+rVV10 relaxed it
atoms  volume (Å³ an atom)
34     19.032

The state that goes on, after relaxation of the cell and atoms in r²SCAN+D4, polymorph F3
state    atoms  volume (Å³ an atom)  space group  E (eV)        gap (eV)  moments (μB)
start 1  34     19.255               Cm           -98644.04497  0.0       Ti |m| 0.00 to 0.79

The primitive cell to which the supercells and wavevectors below refer, and its spins, polymorph F3
a =   2.9893  -2.9893   0.0000  (Å; length 4.227)
b =   2.9893   2.9893   0.0003  (Å; length 4.227)
c =  -2.9613   0.0016  36.6325  (Å; length 36.752)
element  fractional position   moment (μB)
Ti       0.6312 0.6323 0.2636  -0.79
Ti       0.1311 0.1323 0.2636  +0.79

Collinear spin orders in r²SCAN, polymorph F3: the lowest 6 of 6, each against parallel spins in its own supercell (rows of the matrix on the primitive cell)
supercell    spins                 above parallel (meV a primitive cell)  gap (eV)
100/011/002  udud                  -72.474                                0.00
100/011/002  udud                  -70.879                                0.00
100/010/001  ud                    -44.918                                0.00
101/011/002  udud                  -44.536                                0.00
100/010/002  uuud (sizes changed)  -22.065                                0.00
101/011/002  uudd                  1.728                                  0.00
sizes changed or none kept: the order's moments changed size by over a third, or vanished. It is ranked, but left out of any Heisenberg fit

The order that is called the lowest from here on, polymorph F3
udud in 100/011/002

The lowest order after its own relaxation in r²SCAN+D4, polymorph F3. A supercell has its own k-mesh, so this energy doesn't compare with the primitive cell's
state         atoms  volume (Å³ an atom)  space group  E (eV)         gap (eV)  moments (μB)
lowest order  68     19.224               Cm           -197288.14973  0.0       Ti |m| 0.01 to 0.63



Our DFT code, the lowest of the runs with spin–orbit coupling, polymorph F3. Fully relativistic potentials give this energy a zero of its own
Magnetization: |M| = 0.3585 μB,  M = (-0.3585, +0.0002, -0.0013) μB
E sigma→0 (E₀):  -197156.483063 eV

On the structure relaxed in r2SCAN+D4, polymorph F3 (68 atoms, Cm, 19.224 Å³ an atom). The gaps are between the points of a coarse k-mesh, and so are upper limits
method and order           E (eV)         gap (eV)  net moment (μB)  moments (μB)
r2SCAN+D4, lowest order    -197288.15557  0.0       0.13             Ti |m| 0.00 to 0.63
r2SCAN+D4, parallel spins  -197288.09054  0.0       -0.0             none
HSE06+D4, lowest order     -196889.21887  0.0       -0.46            Ti |m| 0.01 to 0.97
runs in which some moments turned over or changed size, to under a third, and which so ended in another state than they started in: the second row

The lowest order's own cell after that relaxation, and its moments over 0.3 μB, polymorph F3
a =  -2.9538   2.9537  -0.0007  (Å; length 4.177)
b =   5.9636   5.9633   0.0040  (Å; length 8.434)
c =  -0.0564  -2.9756 -37.1081  (Å; length 37.227)
element  fractional position   moment (μB)
Ti       0.3422 0.9210 0.6829  -0.40
Ti       0.3684 0.1846 0.7363  +0.63
Ti       0.8422 0.1710 0.6829  +0.40
Ti       0.8684 0.9346 0.7363  -0.63
Ti       0.3422 0.4210 0.6829  -0.40
Ti       0.3684 0.6846 0.7363  +0.63
Ti       0.8422 0.6710 0.6829  +0.40
Ti       0.8684 0.4346 0.7363  -0.63
